# A search for the voltage window for F1-1: TaBi6SbF40

Its self-consistent runs, the preliminary ones and those for corrections included. Energies and band edges depend on the cutoff and k-points, and different programs and functionals share no zero
| Program | Functional | Cutoff (eV) | Cell | Å³/atom | k-points | Energy (eV) | Pressure (GPa) | Largest force (eV/Å) |
| --- | --- | --- | --- | --- | --- | --- | --- | --- |
| VASP | r2scan+rvv10 (spin) | 500 | Bi1F5 | 15.939 | 9 | −83.63729 |  | 0.0761 |
| VASP | r2scan+rvv10 | 600 | Bi1F5 | 14.090 | 9 | −83.69603 | −0.001 | 0.0054 |
| VASP | r2scan+rvv10 | 600 | Bi1F5 | 14.090 | 42 | −83.69678 | −0.023 | 0.0066 |
| VASP | r2scan+rvv10 (spin) | 500 | Ta4F20 | 15.264 | 8 | −342.43055 |  | 0.1129 |
| VASP | r2scan+rvv10 | 600 | Ta4F20 | 13.170 | 6 | −342.61875 | 0.037 | 0.0052 |
| VASP | r2scan+rvv10 | 600 | Ta4F20 | 13.170 | 24 | −342.61932 | 0.049 | 0.0048 |
| VASP | r2scan+rvv10 (spin) | 500 | Sb3Bi1F20 | 15.453 | 8 | −245.15106 |  | 0.1568 |
| VASP | r2scan+rvv10 | 600 | Sb3Bi1F20 | 13.288 | 6 | −245.37985 | 0.013 | 0.0089 |
| VASP | r2scan+rvv10 | 600 | Sb3Bi1F20 | 13.320 | 6 | −245.38111 | −0.036 | 0.0146 |
| VASP | r2scan+rvv10 | 600 | Sb3Bi1F20 | 13.320 | 24 | −245.38088 | −0.080 | 0.0149 |
| VASP | r2scan+rvv10 (spin) | 500 | Bi4F12 | 13.817 | 10 | −307.77685 |  | 0.0333 |
| VASP | r2scan+rvv10 | 600 | Bi4F12 | 13.250 | 9 | −307.81409 | −0.004 | 0.0356 |
| VASP | r2scan+rvv10 | 600 | Bi4F12 | 13.240 | 9 | −307.81113 | 0.097 | 0.0050 |
| VASP | r2scan+rvv10 | 600 | Bi4F12 | 13.240 | 24 | −307.81214 | 0.005 | 0.0054 |
| VASP | r2scan+rvv10 (spin) | 500 | Li1Bi1F6 | 13.302 | 14 | −97.83570 |  | 0.0588 |
| VASP | r2scan+rvv10 | 600 | Li1Bi1F6 | 12.579 | 6 | −97.83685 | −0.014 | 0.0040 |
| VASP | r2scan+rvv10 | 600 | Li1Bi1F6 | 12.579 | 40 | −97.83836 | −0.008 | 0.0042 |
| VASP | r2scan+rvv10 (spin) | 500 | Sb2Bi2F16 | 14.417 | 14 | −262.16200 |  | 0.1625 |
| VASP | r2scan+rvv10 | 600 | Sb2Bi2F16 | 14.299 | 7 | −262.17022 | 0.084 | 0.0365 |
| VASP | r2scan+rvv10 | 600 | Sb2Bi2F16 | 14.299 | 38 | −262.17057 | 0.078 | 0.0385 |
| VASP | r2scan+rvv10 (spin) | 500 | Li1Sb1F6 | 12.727 | 14 | −68.33746 |  | 0.0901 |
| VASP | r2scan+rvv10 | 600 | Li1Sb1F6 | 12.083 | 6 | −68.34948 | 0.024 | 0.0071 |
| VASP | r2scan+rvv10 | 600 | Li1Sb1F6 | 12.083 | 40 | −68.35054 | −0.007 | 0.0080 |
